# A pull to the peak of the stress for S1: TiBe2Se3O10

Its self-consistent runs. A gap that is reported also takes in k-points off these meshes
| Program | Functional | Cutoff (eV) | Cell | Å³/atom | k-points | Energy (eV) | Band edges on its mesh (eV) | Pressure (GPa) | Largest force (eV/Å) |
| --- | --- | --- | --- | --- | --- | --- | --- | --- | --- |
| Our DFT code | r2scan+rvv10 | 500 | Be2Ti1Se3O10 | 13.310 | 37 | −24805.94796 | 3.8744 7.7100 | −0.240 | 0.0014 |
| Our DFT code | r2scan+rvv10 | 500 | Be2Ti1Se3O10 | 13.444 | 37 | −24805.94312 | 3.7580 7.6037 | −0.661 | 0.0020 |
| Our DFT code | r2scan+rvv10 | 500 | Be2Ti1Se3O10 | 13.444 | 37 | −24805.94122 | 3.7719 7.5937 | −0.721 | 0.0023 |
| Our DFT code | r2scan+rvv10 | 500 | Be2Ti1Se3O10 | 13.310 | 37 | −24805.94296 | 3.8765 7.7068 | −0.300 | 0.0014 |
| Our DFT code | r2scan+rvv10 | 500 | Be2Ti1Se3O10 | 13.310 | 37 | −24805.94499 | 3.8839 7.7338 | −0.162 | 0.0006 |
| Our DFT code | r2scan+rvv10 | 500 | Be2Ti1Se3O10 | 13.310 | 37 | −24805.94816 | 3.8796 7.7124 | −0.107 | 0.0004 |
| Our DFT code | r2scan+rvv10 | 500 | Be2Ti1Se3O10 | 13.329 | 37 | −24805.94935 | 3.8590 7.6986 | −0.196 | 0.0007 |
| Our DFT code | r2scan+rvv10 | 500 | Be2Ti1Se3O10 | 13.549 | 37 | −24805.89228 | 3.7022 7.4463 | −0.565 | 0.0022 |
| Our DFT code | r2scan+rvv10 | 500 | Be2Ti1Se3O10 | 13.608 | 37 | −24805.89421 | 3.6571 7.4101 | −0.756 | 0.0025 |
| Our DFT code | r2scan+rvv10 | 500 | Be2Ti1Se3O10 | 13.960 | 37 | −24805.71542 | 3.4485 7.0327 | −1.649 | 0.0012 |
| Our DFT code | r2scan+rvv10 | 500 | Be2Ti1Se3O10 | 13.919 | 37 | −24805.71599 | 3.4746 7.0687 | −1.578 | 0.0019 |
| Our DFT code | r2scan+rvv10 | 500 | Be2Ti1Se3O10 | 14.211 | 37 | −24805.41537 | 3.3297 6.7474 | −2.404 | 0.0058 |
| Our DFT code | r2scan+rvv10 | 500 | Be2Ti1Se3O10 | 14.191 | 37 | −24805.41520 | 3.3448 6.7614 | −2.393 | 0.0076 |
| Our DFT code | r2scan+rvv10 | 500 | Be2Ti1Se3O10 | 14.443 | 37 | −24805.31892 | 3.1229 6.5780 | −1.310 | 0.0067 |
| Our DFT code | r2scan+rvv10 | 500 | Be2Ti1Se3O10 | 14.467 | 37 | −24805.42800 | 3.1101 6.6180 | −1.125 | 0.0060 |
| Our DFT code | r2scan+rvv10 | 500 | Be2Ti1Se3O10 | 14.430 | 37 | −24805.45409 | 3.1461 6.6805 | −1.029 | 0.0053 |
| Our DFT code | r2scan+rvv10 | 500 | Be2Ti1Se3O10 | 14.403 | 37 | −24805.45566 | 3.1674 6.7077 | −0.985 | 0.0071 |
| Our DFT code | r2scan+rvv10 | 500 | Be2Ti1Se3O10 | 14.387 | 37 | −24805.45593 | 3.1792 6.7207 | −0.965 | 0.0092 |
| Our DFT code | r2scan+rvv10 | 500 | Be2Ti1Se3O10 | 14.058 | 37 | −24805.58052 | 3.4097 6.9120 | −1.996 | 0.0047 |
| Our DFT code | r2scan+rvv10 | 500 | Be2Ti1Se3O10 | 14.320 | 37 | −24805.38536 | 3.2125 6.6910 | −1.159 | 0.0033 |
| Our DFT code | r2scan+rvv10 | 500 | Be2Ti1Se3O10 | 14.348 | 37 | −24805.49106 | 3.1922 6.7377 | −0.942 | 0.0034 |
| Our DFT code | r2scan+rvv10 | 500 | Be2Ti1Se3O10 | 14.277 | 37 | −24805.51309 | 3.2508 6.8278 | −0.750 | 0.0079 |
| Our DFT code | r2scan+rvv10 | 500 | Be2Ti1Se3O10 | 14.243 | 37 | −24805.51443 | 3.2762 6.8600 | −0.698 | 0.0049 |
| Our DFT code | r2scan+rvv10 | 500 | Be2Ti1Se3O10 | 14.223 | 37 | −24805.51469 | 3.2917 6.8777 | −0.652 | 0.0022 |
| Our DFT code | r2scan+rvv10 | 500 | Be2Ti1Se3O10 | 14.125 | 37 | −24805.50146 | 3.3778 6.8355 | −2.195 | 0.0059 |
| Our DFT code | r2scan+rvv10 | 500 | Be2Ti1Se3O10 | 14.256 | 37 | −24805.32248 | 3.3107 6.6900 | −2.547 | 0.0029 |
